# Thermoelectric transport: K12Mg4Zn3Sn5F36, polymorph F2

The nominal charges in K12Mg4Zn3Sn5F36 are K +1, Mg +2, Zn +2, Sn +2 and F -1.

Seebeck coefficient from the bands alone at 300 K, by net doping, for F2-1 with a gap of 5.39 eV, and for each other ordering listed with its own gap, in μV/K (VASP, r²SCAN without spin–orbit coupling; BoltzTraP2; ± is the largest change with a tenth of the k-points left out)
| State | Carriers | 10¹⁸ per cm³ | 10¹⁹ | 10²⁰ | 10¹⁹, with the rate following the density of states |
| --- | --- | --- | --- | --- | --- |
| F2-1 | holes (too heavy for band transport) | +696 | +497 ± 1 | +297 | +550 |
| F2-1 | electrons (too heavy for band transport) | −703 | −505 ± 1 | −303 | −560 |
| F2-7 | holes (too heavy for band transport) | +700 | +501 ± 1 | +300 | +549 |
| F2-7 | electrons (too heavy for band transport) | −704 | −506 ± 1 | −305 | −562 |

Means over the polymorph's orderings, by the shares that they stand for at 300 K
| Quantity | Mean | Least | Most | Share covered |
| --- | --- | --- | --- | --- |
| Holes' Seebeck coefficient from the bands at 10¹⁹ per cm³ and 300 K (μV/K) | +500 ± 1 | 497 | 501 | 0.84 |
| Electrons' Seebeck coefficient from the bands at 10¹⁹ per cm³ and 300 K (μV/K) | −505 ± 1 | −506 | −505 | 0.84 |

No power factor or zT
Neither is given for holes and electrons in F2-1 and F2-7, since their scattering wasn't calculated.
